# Fermi surface and conduction: BaTi4Ge8, polymorph S4

BaTi4Ge8 is treated as an alloy, with no charges.

The Fermi surface of state S4, which stands for 100% of the polymorph at 300 K (VASP, r²SCAN without spin polarisation or U; no spin–orbit coupling; BoltzTraP2; directions are Cartesian; ± is the change on a mesh twice as coarse)
| Quantity at 300 K | Value |
| --- | --- |
| Bands that are partly filled | 9 |
| The widest one's width (eV) | 1.30 |
| States per eV and atom | 0.356 ± 0.017 |
| Mean σ/τ (10¹⁹ S/(m s)) | 6.7 ± 2.0 |
| Unscreened plasma energy along (0.00, 0.00, 1.00) (eV) | 0.65 ± 0.10 |
| Unscreened plasma energy along (1.00, 0.00, 0.00) (eV) | 1.7 ± 0.6 |
| Unscreened plasma energy along (0.00, 1.00, 0.00) (eV) | 2.57 ± 0.23 |
| Root mean square speed (10⁶ m/s) | 0.26 |
| Resistivity times free path, for grains side by side (10⁻¹⁶ Ω m²) | 43 ± 7 |
| Seebeck coefficient with one time between collisions (μV/K) | +11.4 ± 1.7 |

Conditions
Two bands touch within 0.1 eV of the Fermi level. The Fourier series rounds that crossing, which tends to make the density of states too high and the speeds too low.

Wall time and hardware
VASP, r²SCAN, the density and the bands on the dense mesh, with their sums; 39 atoms; 17201 s on 60 CPUs (AMD EPYC)
